# Phonons of S16 in DFT: KGdAl8O14

Calculated with VASP (r²SCAN+rVV10) and phonopy.

## The displacements

| Run | Atom | Displacement (Å) | Energy above the undisplaced cell (meV) | Restoring force over displacement (eV/Å²) | Electronic steps |
| --- | --- | --- | --- | --- | --- |
| 1 | O 1 | −0.0200 0.0000 0.0000 | 3.49 | 17.272 | 30 |
| 2 | O 1 | −0.0099 0.0142 0.0100 | 4.48 | 23.105 | 27 |
| 3 | O 1 | 0.0099 0.0142 −0.0100 | 2.99 | 16.024 | 28 |
| 4 | O 5 | −0.0200 0.0000 0.0000 | 3.23 | 16.205 | 26 |
| 5 | O 5 | −0.0099 0.0142 0.0100 | 2.74 | 14.488 | 28 |
| 6 | O 5 | 0.0099 0.0142 −0.0100 | 4.47 | 22.922 | 28 |
| 7 | O 17 | −0.0200 0.0000 0.0000 | 3.41 | 16.013 | 28 |
| 8 | O 17 | −0.0099 0.0142 0.0100 | 2.38 | 12.211 | 28 |
| 9 | O 17 | 0.0099 0.0142 −0.0100 | 2.23 | 13.902 | 29 |
| 10 | O 21 | −0.0200 0.0000 0.0000 | 2.59 | 15.387 | 27 |
| 11 | O 21 | −0.0099 0.0142 0.0100 | 3.37 | 19.582 | 27 |
| 12 | O 21 | 0.0099 0.0142 −0.0100 | 3.55 | 19.521 | 28 |
| 13 | O 33 | −0.0200 0.0000 0.0000 | 4.32 | 22.704 | 33 |
| 14 | O 33 | −0.0099 0.0142 0.0100 | 4.27 | 21.546 | 27 |
| 15 | O 33 | 0.0099 0.0142 −0.0100 | 2.13 | 10.165 | 27 |
| 16 | O 37 | −0.0200 0.0000 0.0000 | 4.57 | 22.986 | 29 |
| 17 | O 37 | −0.0099 0.0142 0.0100 | 2.35 | 11.694 | 27 |
| 18 | O 37 | 0.0099 0.0142 −0.0100 | 4.39 | 21.579 | 28 |
| 19 | O 49 | −0.0099 0.0142 0.0100 | 5.30 | 22.725 | 27 |
| 20 | O 49 | −0.0200 0.0000 0.0000 | 1.45 | 7.707 | 26 |
| 21 | O 53 | −0.0099 0.0142 0.0100 | 3.56 | 21.960 | 27 |
| 22 | O 53 | −0.0200 0.0000 0.0000 | 0.46 | 8.568 | 27 |
| 23 | Al 57 | −0.0200 0.0000 0.0000 | 5.57 | 27.946 | 28 |
| 24 | Al 57 | −0.0099 0.0142 0.0100 | 5.23 | 26.288 | 27 |
| 25 | Al 57 | 0.0099 0.0142 −0.0100 | 5.39 | 27.416 | 27 |
| 26 | Al 65 | −0.0200 0.0000 0.0000 | 5.35 | 26.814 | 28 |
| 27 | Al 65 | −0.0099 0.0142 0.0100 | 4.73 | 24.300 | 28 |
| 28 | Al 65 | 0.0099 0.0142 −0.0100 | 4.92 | 24.412 | 27 |
| 29 | Al 73 | −0.0200 0.0000 0.0000 | 3.25 | 16.121 | 28 |
| 30 | Al 73 | −0.0099 0.0142 0.0100 | 4.25 | 22.323 | 27 |
| 31 | Al 73 | 0.0099 0.0142 −0.0100 | 3.78 | 19.914 | 29 |
| 32 | Al 77 | −0.0200 0.0000 0.0000 | 3.90 | 19.543 | 27 |
| 33 | Al 77 | −0.0099 0.0142 0.0100 | 4.47 | 21.860 | 26 |
| 34 | Al 77 | 0.0099 0.0142 −0.0100 | 4.89 | 23.546 | 28 |
| 35 | K 89 | −0.0099 0.0142 0.0100 | 1.26 | 6.093 | 26 |
| 36 | K 89 | −0.0200 0.0000 0.0000 | 1.20 | 5.821 | 28 |
| 37 | Gd 93 | −0.0099 0.0142 0.0100 | 2.13 | 10.636 | 28 |
| 38 | Gd 93 | −0.0200 0.0000 0.0000 | 3.88 | 8.894 | 27 |
| 39 | O 1 | 0.0200 0.0000 −0.0000 | 3.42 | 17.270 | 27 |
| 40 | O 1 | 0.0099 −0.0142 −0.0100 | 4.80 | 23.278 | 27 |
| 41 | O 1 | −0.0099 −0.0142 0.0100 | 3.45 | 16.193 | 27 |
| 42 | O 5 | 0.0200 0.0000 −0.0000 | 3.24 | 16.203 | 28 |
| 43 | O 5 | 0.0099 −0.0142 −0.0100 | 3.07 | 14.623 | 26 |
| 44 | O 5 | −0.0099 −0.0142 0.0100 | 4.74 | 23.164 | 27 |
| 45 | O 17 | 0.0200 0.0000 −0.0000 | 2.96 | 15.956 | 27 |
| 46 | O 17 | 0.0099 −0.0142 −0.0100 | 2.43 | 11.820 | 27 |
| 47 | O 17 | −0.0099 −0.0142 0.0100 | 3.26 | 13.564 | 27 |
| 48 | O 21 | 0.0200 0.0000 −0.0000 | 3.56 | 15.428 | 30 |
| 49 | O 21 | 0.0099 −0.0142 −0.0100 | 4.43 | 19.508 | 28 |
| 50 | O 21 | −0.0099 −0.0142 0.0100 | 4.22 | 19.348 | 27 |
| 51 | O 33 | 0.0200 0.0000 −0.0000 | 4.68 | 22.323 | 30 |
| 52 | O 33 | 0.0099 −0.0142 −0.0100 | 4.22 | 20.954 | 28 |
| 53 | O 33 | −0.0099 −0.0142 0.0100 | 1.88 | 10.019 | 27 |
| 54 | O 37 | 0.0200 0.0000 −0.0000 | 4.69 | 23.332 | 27 |
| 55 | O 37 | 0.0099 −0.0142 −0.0100 | 2.26 | 11.451 | 28 |
| 56 | O 37 | −0.0099 −0.0142 0.0100 | 4.12 | 21.025 | 28 |
| 57 | O 49 | 0.0099 −0.0142 −0.0100 | 3.74 | 22.460 | 27 |
| 58 | O 49 | 0.0200 0.0000 −0.0000 | 1.60 | 7.731 | 33 |
| 59 | O 53 | 0.0099 −0.0142 −0.0100 | 5.28 | 22.235 | 28 |
| 60 | O 53 | 0.0200 0.0000 −0.0000 | 2.83 | 8.051 | 28 |
| 61 | Al 57 | 0.0200 0.0000 −0.0000 | 5.58 | 27.863 | 29 |
| 62 | Al 57 | 0.0099 −0.0142 −0.0100 | 5.28 | 26.319 | 27 |
| 63 | Al 57 | −0.0099 −0.0142 0.0100 | 5.60 | 27.505 | 26 |
| 64 | Al 65 | 0.0200 0.0000 −0.0000 | 5.37 | 26.808 | 27 |
| 65 | Al 65 | 0.0099 −0.0142 −0.0100 | 4.95 | 24.112 | 29 |
| 66 | Al 65 | −0.0099 −0.0142 0.0100 | 4.79 | 24.164 | 29 |
| 67 | Al 73 | 0.0200 0.0000 −0.0000 | 3.17 | 16.100 | 28 |
| 68 | Al 73 | 0.0099 −0.0142 −0.0100 | 4.72 | 22.578 | 29 |
| 69 | Al 73 | −0.0099 −0.0142 0.0100 | 4.12 | 19.693 | 37 |
| 70 | Al 77 | 0.0200 0.0000 −0.0000 | 3.92 | 19.638 | 27 |
| 71 | Al 77 | 0.0099 −0.0142 −0.0100 | 4.20 | 21.621 | 27 |
| 72 | Al 77 | −0.0099 −0.0142 0.0100 | 4.58 | 23.887 | 27 |
| 73 | K 89 | 0.0099 −0.0142 −0.0100 | 1.16 | 6.104 | 27 |
| 74 | K 89 | 0.0200 0.0000 −0.0000 | 1.11 | 5.841 | 29 |
| 75 | Gd 93 | 0.0099 −0.0142 −0.0100 | 2.11 | 10.657 | 28 |
| 76 | Gd 93 | 0.0200 0.0000 −0.0000 | −0.25 | 9.323 | 26 |

## The run that the report quotes

```
DAV:  22    -0.104541268661E+04   -0.11789E-02   -0.11661E-02  2728   0.544E-01    0.761E+00
DAV:  23    -0.104541376490E+04   -0.10783E-02   -0.32369E-03  2872   0.158E-01    0.552E+00
DAV:  24    -0.104541402900E+04   -0.26410E-03   -0.61828E-04  2720   0.113E-01    0.332E+00
DAV:  25    -0.104541382064E+04    0.20836E-03   -0.60678E-04  2768   0.237E-01    0.525E-01
DAV:  26    -0.104541385662E+04   -0.35981E-04   -0.35757E-04  2744   0.717E-02    0.475E-01
DAV:  27    -0.104541386435E+04   -0.77317E-05   -0.94413E-05  2760   0.319E-02    0.140E-01
DAV:  28    -0.104541386609E+04   -0.17372E-05   -0.19156E-05  1824   0.193E-02
   1 F= -.10454139E+04 E0= -.10454139E+04  d E =-.192052E-24  mag=    28.0000
```

```
  FREE ENERGIE OF THE ION-ELECTRON SYSTEM (eV)
  ---------------------------------------------------
  free  energy   TOTEN  =     -1045.41386609 eV

  energy  without entropy=    -1045.41386609  energy(sigma->0) =    -1045.41386609
 POSITION                                       TOTAL-FORCE (eV/Angst)
 -----------------------------------------------------------------------------------
     -5.45883     11.76937      1.41968         0.002197      0.013794     -0.008146
    -10.89491     11.76937      1.42128         0.002396      0.008910     -0.000357
     -2.74079      4.00611      1.41888        -0.043255      0.009119     -0.006783
     -8.17687      4.00611      1.42048         0.009768      0.011339     -0.004154
     -2.78246      3.98538     -1.43807        -0.046027      0.008294      0.003063
     -8.21854      3.98538     -1.43647         0.007689      0.008102      0.003345
     -0.06442     11.74863     -1.43887         0.000120      0.005780     -0.001046
     -5.50050     11.74863     -1.43727         0.000317      0.010739      0.006925
     -5.50050      3.77788     -1.43727         0.011300     -0.017021      0.017910
     -0.06442      3.77788     -1.43887         0.011134      0.000244     -0.011427
     -2.78246     11.54114     -1.43807         0.001974     -0.008360      0.002937
     -8.21854     11.54114     -1.43648        -0.004485     -0.008382      0.003608
     -8.17687     11.52040      1.42048        -0.002035     -0.011298     -0.004087
     -2.74079     11.52040      1.41888         0.004174     -0.011613     -0.004249
     -5.45883      3.75714      1.41968         0.014099     -0.020554     -0.019633
    -10.89491      3.75714      1.42128         0.013447     -0.003044      0.009774
     -6.77565      9.77987      2.70946         0.006264      0.019869     -0.029445
    -12.21173      9.77987      2.71106         0.017244      0.023493     -0.008760
      1.33162      9.77987     -2.77935         0.003278      0.023407     -0.032078
     -4.10446      9.77987     -2.77776         0.018056      0.020183     -0.008919
     -9.56728      9.78705      2.71127        -0.028616      0.035108      0.001850
     -4.13120      9.78705      2.70967        -0.018221      0.030833     -0.019029
     -1.46002      9.78705     -2.77755        -0.017395      0.034520     -0.019066
     -6.89609      9.78705     -2.77595        -0.030843      0.031047      0.003196
     -4.10446      5.74664     -2.77776         0.009288     -0.023576     -0.011967
      1.33162      5.74664     -2.77935         0.012438     -0.019074     -0.015136
     -6.77565      5.74664      2.70946         0.012645     -0.026030     -0.015365
    -12.21173      5.74664      2.71106         0.009396     -0.019680     -0.011612
     -1.46002      5.73946     -2.77755        -0.026770     -0.030333     -0.015885
     -6.89609      5.73946     -2.77595        -0.021890     -0.036889     -0.012220
     -4.13120      5.73946      2.70967        -0.026788     -0.034835     -0.015625
     -9.56728      5.73946      2.71127        -0.022612     -0.028434     -0.012918
     -4.07699      9.60669      0.02591        -0.012326     -0.001836     -0.004270
     -9.51307      9.60669      0.02751        -0.016760     -0.000974     -0.003544
     -1.35895      1.84343      0.02512        -0.207311      0.102568     -0.000785
     -6.79503      1.84343      0.02671         0.004279      0.000494     -0.004661
     -6.89433      9.60089      0.01677         0.000046     -0.002693      0.001059
     -1.45825      9.60089      0.01517         0.004276     -0.001834      0.001216
     -4.17629      1.83763      0.01597        -0.205874     -0.124152     -0.001281
     -9.61237      1.83763      0.01757         0.020976     -0.004038      0.001908
     -9.61237     13.68888      0.01757         0.003495     -0.000014      0.001136
     -4.17629     13.68888      0.01597         0.001254      0.005591      0.000931
     -6.89433      5.92562      0.01677         0.006639     -0.001414      0.001307
     -1.45825      5.92562      0.01517        -0.001873      0.011660      0.001800
     -6.79503     13.68308      0.02671        -0.013484      0.003908     -0.003550
     -1.35895     13.68308      0.02511        -0.015012     -0.001989     -0.004518
     -4.07699      5.91982      0.02591        -0.018628     -0.008523     -0.005018
     -9.51307      5.91982      0.02751        -0.010229      0.005107     -0.003283
     -2.75240      7.76326     -1.66775        -0.004075      0.000042     -0.079556
     -8.18848      7.76326     -1.66616        -0.006786      0.000501     -0.076450
     -5.42359      7.76326      3.81947        -0.000068     -0.009768     -0.087286
    -10.85967      7.76326      3.82106        -0.000696      0.010146     -0.070064
     -5.65835      7.76326     -3.94867        -0.055183     -0.013058      0.029631
     -0.22227      7.76326     -3.95027        -0.051396      0.010499      0.016335
     -8.32953      7.76326      1.53855        -0.062700      0.000715      0.022582
     -2.89346      7.76326      1.53695        -0.059043     -0.000593      0.022047
     -2.78930      2.90558     -0.00462         0.558502      0.021536     -0.000786
     -8.20538      2.90558     -0.00303        -0.016955      0.001795     -0.004941
     -0.05126     10.66884     -0.00542        -0.001881      0.001946     -0.004577
     -5.48734     10.66884     -0.00383        -0.001927      0.001317     -0.004531
     -5.48734      4.85767     -0.00383        -0.023525      0.029442     -0.005089
     -0.05126      4.85767     -0.00542        -0.023202     -0.031860     -0.005157
     -2.76930     12.62093     -0.00462        -0.000166     -0.001516     -0.004345
     -8.20538     12.62093     -0.00303        -0.000359     -0.001934     -0.004963
     -6.81429     11.64308      2.72394         0.008933     -0.010525      0.025198
    -12.25036     11.64308      2.72554        -0.011396      0.005679     -0.000345
     -4.09625      3.87982      2.72314         0.009899      0.017096      0.026508
     -9.53233      3.87982      2.72474        -0.011298     -0.000053     -0.000020
     -9.53233     11.64669      2.72474         0.008454      0.010087     -0.011417
     -4.09625     11.64669      2.72314        -0.011239     -0.004874      0.014344
     -6.81429      3.88344      2.72394        -0.011706      0.000058      0.014979
    -12.25037      3.88344      2.72554         0.007192     -0.016679     -0.012410
     -5.45040      9.54530      4.09446        -0.036674      0.028401      0.033568
    -10.88648      9.54530      4.09606        -0.036965     -0.001321     -0.028455
     -8.21529      9.54530     -1.39116         0.017304      0.012851      0.002501
     -2.77921      9.54530     -1.39276        -0.003867      0.013836      0.003024
     -8.14906      9.54345      1.44558         0.013598     -0.012099      0.003068
     -2.71298      9.54345      1.44398        -0.007173     -0.012371      0.003029
     -0.04179      9.54345     -4.04324        -0.039906     -0.027591      0.035768
     -5.47787      9.54345     -4.04164        -0.037421      0.001064     -0.026159
     -5.47787      5.98306     -4.04164        -0.001564      0.020945      0.001748
     -0.04179      5.98306     -4.04324         0.000232      0.003800      0.005053
     -8.14906      5.98306      1.44558        -0.005015      0.012112      0.002947
     -2.71298      5.98306      1.44398         0.006871      0.011501      0.002732
     -2.77921      5.98121     -1.39276         0.010287     -0.013822      0.002993
     -8.21529      5.98121     -1.39116        -0.002092     -0.012880      0.001839
     -5.45040      5.98121      4.09446         0.002309     -0.005757      0.004268
    -10.88648      5.98121      4.09606         0.001999     -0.021536      0.001227
     -5.46532      7.76326     -1.45706         0.001683      0.002097     -0.003759
     -0.02924      7.76326     -1.45866         0.002127     -0.002349     -0.000625
     -8.13651      7.76326      4.03016         0.012958      0.000273     -0.001942
    -13.57259      7.76326      4.03175        -0.000420     -0.000002     -0.002194
     -2.54985      7.76326     -3.82530         0.097426     -0.000840      0.107012
      2.88623      7.76326     -3.82690         0.136108      0.006719      0.098587
     -5.22104      7.76326      1.66191         0.104235      0.007159      0.112539
    -10.65712      7.76326      1.66351         0.106829     -0.007711      0.098396
 -----------------------------------------------------------------------------------
    total drift:                               -0.002686      0.001469      0.023799
```

## Frequencies at the wave vectors that the supercell holds, in THz

(0.500, −0.250, −0.250): 2.02 2.11 2.99 4.89 5.20 5.28 5.75 6.08 6.69 7.10 7.51 7.60 7.83 8.42 8.67 8.69 9.17 9.42 9.71 9.97 10.34 10.54 10.69 10.81 11.09 11.12 11.54 11.70 11.96 12.02 12.19 12.61 12.84 12.96 13.47 13.55 14.09 14.15 14.35 14.43 14.73 14.74 15.10 15.34 15.36 15.50 15.82 15.94 16.34 16.70 17.21 17.78 17.97 18.28 18.50 18.67 19.01 19.17 19.87 20.13 20.17 20.60 21.78 22.14 22.80 22.96 23.56 23.73 24.38 24.95 25.19 26.79

(0.000, 0.500, 0.500): 2.13 2.21 2.98 4.12 4.44 4.77 4.77 5.77 6.12 6.36 6.54 6.97 7.69 8.06 8.16 8.19 8.45 9.47 9.85 9.98 10.30 10.39 10.42 10.65 10.94 11.32 11.33 11.41 11.62 11.72 11.97 12.01 12.16 12.88 12.93 13.18 13.50 13.53 13.86 13.93 14.46 14.77 15.02 15.40 15.68 15.94 16.24 16.37 16.71 16.83 17.56 17.76 17.90 18.01 18.02 18.55 19.35 19.51 20.36 20.64 20.72 21.44 21.47 21.94 22.80 22.98 23.18 23.97 24.42 25.23 26.08 26.47
